# Tests for magnetic moments: Se4Si3Cl4

The nominal charges in Se4Si3Cl4 are Se +4, Si -4 and Cl -1.

Our DFT code, spin-polarised r²SCAN, polymorph S48, seeded moments: parallel (some lines and columns)
Crystal: 22 atoms, lattice volume = 637.940 Å³
Starting moments: Σ|m| = 22 μB on 22 of 22 sites
SCF iter   1: F=-56342.140097 eV  dr2=1.51e1  M=0.000 μB ∫|m|=1.714 μB
SCF iter   2: F=-56345.195478 eV  dr2=7.60e0  M=0.000 μB ∫|m|=1.446 μB
SCF iter   9: F=-56347.957030 eV  dr2=3.25e-5  M=0.000 μB ∫|m|=0.147 μB
SCF iter  17: F=-56347.958245 eV  dr2=5.83e-11  M=0.000 μB ∫|m|=0.000 μB
SCF converged after 17 iterations
Magnetization: 0.0000 μB (104.0000 up, 104.0000 down)
Absolute magnetization: 0.0000 μB (∫|ρ↑−ρ↓|, with the PAW one-centre terms)
E sigma→0 (E₀):  -56347.958245 eV

Our DFT code, spin-polarised r²SCAN, polymorph S48, seeded moments: opposed 1 (some lines and columns)
Crystal: 22 atoms, lattice volume = 637.940 Å³
Starting moments: Σ|m| = 22 μB on 22 of 22 sites
SCF iter   1: F=-56341.644952 eV  dr2=1.52e1  M=0.000 μB ∫|m|=3.419 μB
SCF iter   2: F=-56344.953873 eV  dr2=7.57e0  M=0.000 μB ∫|m|=2.818 μB
SCF iter  10: F=-56347.958035 eV  dr2=1.94e-5  M=0.000 μB ∫|m|=0.058 μB
SCF iter  18: F=-56347.958245 eV  dr2=9.71e-12  M=0.000 μB ∫|m|=0.000 μB
SCF converged after 18 iterations
Magnetization: 0.0000 μB (104.0000 up, 104.0000 down)
Absolute magnetization: 0.0000 μB (∫|ρ↑−ρ↓|, with the PAW one-centre terms)
E sigma→0 (E₀):  -56347.958245 eV

Our DFT code, spin-polarised r²SCAN, polymorph S48, seeded moments: opposed 2 (some lines and columns)
Crystal: 22 atoms, lattice volume = 637.940 Å³
Starting moments: Σ|m| = 22 μB on 22 of 22 sites
SCF iter   1: F=-56341.712560 eV  dr2=1.52e1  M=0.000 μB ∫|m|=2.774 μB
SCF iter   2: F=-56345.023616 eV  dr2=7.56e0  M=0.000 μB ∫|m|=2.257 μB
SCF iter  10: F=-56347.957997 eV  dr2=1.75e-5  M=0.000 μB ∫|m|=0.061 μB
SCF iter  18: F=-56347.958245 eV  dr2=5.97e-12  M=0.000 μB ∫|m|=0.000 μB
SCF converged after 18 iterations
Magnetization: 0.0000 μB (104.0000 up, 104.0000 down)
Absolute magnetization: 0.0000 μB (∫|ρ↑−ρ↓|, with the PAW one-centre terms)
E sigma→0 (E₀):  -56347.958245 eV

Our DFT code, spin-polarised r²SCAN, polymorph S6, seeded moments: parallel (some lines and columns)
Crystal: 22 atoms, lattice volume = 613.340 Å³
Starting moments: Σ|m| = 22 μB on 22 of 22 sites
SCF iter   1: F=-56345.705206 eV  dr2=8.31e0  M=0.000 μB ∫|m|=1.610 μB
SCF iter   2: F=-56346.982160 eV  dr2=4.10e0  M=0.000 μB ∫|m|=1.375 μB
SCF iter   9: F=-56348.027416 eV  dr2=2.17e-5  M=0.000 μB ∫|m|=0.147 μB
SCF iter  17: F=-56348.028635 eV  dr2=6.91e-11  M=0.000 μB ∫|m|=0.000 μB
SCF converged after 17 iterations
Magnetization: 0.0000 μB (104.0000 up, 104.0000 down)
Absolute magnetization: 0.0000 μB (∫|ρ↑−ρ↓|, with the PAW one-centre terms)
E sigma→0 (E₀):  -56348.028635 eV

Our DFT code, spin-polarised r²SCAN, polymorph S6, seeded moments: opposed 1 (some lines and columns)
Crystal: 22 atoms, lattice volume = 613.340 Å³
Starting moments: Σ|m| = 22 μB on 22 of 22 sites
SCF iter   1: F=-56345.265549 eV  dr2=8.33e0  M=0.000 μB ∫|m|=3.183 μB
SCF iter   2: F=-56346.749965 eV  dr2=4.07e0  M=0.000 μB ∫|m|=2.601 μB
SCF iter   9: F=-56348.024860 eV  dr2=1.87e-5  M=0.000 μB ∫|m|=0.267 μB
SCF iter  17: F=-56348.028635 eV  dr2=6.37e-11  M=0.000 μB ∫|m|=0.000 μB
SCF converged after 17 iterations
Magnetization: 0.0000 μB (104.0000 up, 104.0000 down)
Absolute magnetization: 0.0001 μB (∫|ρ↑−ρ↓|, with the PAW one-centre terms)
E sigma→0 (E₀):  -56348.028635 eV

Our DFT code, spin-polarised r²SCAN, polymorph S6, seeded moments: opposed 2 (some lines and columns)
Crystal: 22 atoms, lattice volume = 613.340 Å³
Starting moments: Σ|m| = 22 μB on 22 of 22 sites
SCF iter   1: F=-56345.350771 eV  dr2=8.32e0  M=0.000 μB ∫|m|=2.681 μB
SCF iter   2: F=-56346.801466 eV  dr2=4.08e0  M=0.000 μB ∫|m|=2.194 μB
SCF iter   9: F=-56348.025638 eV  dr2=1.84e-5  M=0.000 μB ∫|m|=0.226 μB
SCF iter  17: F=-56348.028635 eV  dr2=4.36e-11  M=0.000 μB ∫|m|=0.000 μB
SCF converged after 17 iterations
Magnetization: 0.0000 μB (104.0000 up, 104.0000 down)
Absolute magnetization: 0.0000 μB (∫|ρ↑−ρ↓|, with the PAW one-centre terms)
E sigma→0 (E₀):  -56348.028635 eV

Our DFT code, spin-polarised r²SCAN, polymorph S16, seeded moments: parallel (some lines and columns)
Crystal: 22 atoms, lattice volume = 616.811 Å³
Starting moments: Σ|m| = 22 μB on 22 of 22 sites
SCF iter   1: F=-56345.677774 eV  dr2=8.29e0  M=0.000 μB ∫|m|=1.609 μB
SCF iter   2: F=-56346.962868 eV  dr2=4.07e0  M=0.000 μB ∫|m|=1.375 μB
SCF iter   9: F=-56348.004212 eV  dr2=2.20e-5  M=0.000 μB ∫|m|=0.147 μB
SCF iter  17: F=-56348.005432 eV  dr2=7.07e-11  M=0.000 μB ∫|m|=0.000 μB
SCF converged after 17 iterations
Magnetization: 0.0000 μB (104.0000 up, 104.0000 down)
Absolute magnetization: 0.0000 μB (∫|ρ↑−ρ↓|, with the PAW one-centre terms)
E sigma→0 (E₀):  -56348.005432 eV

Our DFT code, spin-polarised r²SCAN, polymorph S16, seeded moments: opposed 1 (some lines and columns)
Crystal: 22 atoms, lattice volume = 616.811 Å³
Starting moments: Σ|m| = 22 μB on 22 of 22 sites
SCF iter   1: F=-56345.262892 eV  dr2=8.30e0  M=0.000 μB ∫|m|=3.218 μB
SCF iter   2: F=-56346.737109 eV  dr2=4.05e0  M=0.000 μB ∫|m|=2.659 μB
SCF iter   9: F=-56348.001314 eV  dr2=1.76e-5  M=0.000 μB ∫|m|=0.286 μB
SCF iter  17: F=-56348.005432 eV  dr2=3.95e-11  M=0.000 μB ∫|m|=0.000 μB
SCF converged after 17 iterations
Magnetization: 0.0000 μB (104.0000 up, 104.0000 down)
Absolute magnetization: 0.0000 μB (∫|ρ↑−ρ↓|, with the PAW one-centre terms)
E sigma→0 (E₀):  -56348.005432 eV

Our DFT code, spin-polarised r²SCAN, polymorph S16, seeded moments: opposed 2 (some lines and columns)
Crystal: 22 atoms, lattice volume = 616.811 Å³
Starting moments: Σ|m| = 22 μB on 22 of 22 sites
SCF iter   1: F=-56345.338562 eV  dr2=8.30e0  M=0.000 μB ∫|m|=2.668 μB
SCF iter   2: F=-56346.793869 eV  dr2=4.05e0  M=0.000 μB ∫|m|=2.181 μB
SCF iter   9: F=-56348.002477 eV  dr2=1.86e-5  M=0.000 μB ∫|m|=0.223 μB
SCF iter  17: F=-56348.005432 eV  dr2=5.65e-11  M=0.000 μB ∫|m|=0.000 μB
SCF converged after 17 iterations
Magnetization: 0.0000 μB (104.0000 up, 104.0000 down)
Absolute magnetization: 0.0001 μB (∫|ρ↑−ρ↓|, with the PAW one-centre terms)
E sigma→0 (E₀):  -56348.005432 eV

Our DFT code, spin-polarised r²SCAN, polymorph S2, seeded moments: parallel (some lines and columns)
Crystal: 22 atoms, lattice volume = 612.262 Å³
Starting moments: Σ|m| = 22 μB on 22 of 22 sites
SCF iter   1: F=-56345.709426 eV  dr2=8.31e0  M=0.000 μB ∫|m|=1.610 μB
SCF iter   2: F=-56346.983146 eV  dr2=4.11e0  M=0.000 μB ∫|m|=1.376 μB
SCF iter   9: F=-56348.031880 eV  dr2=2.22e-5  M=0.000 μB ∫|m|=0.147 μB
SCF iter  17: F=-56348.033099 eV  dr2=7.35e-11  M=0.000 μB ∫|m|=0.000 μB
SCF converged after 17 iterations
Magnetization: 0.0000 μB (104.0000 up, 104.0000 down)
Absolute magnetization: 0.0000 μB (∫|ρ↑−ρ↓|, with the PAW one-centre terms)
E sigma→0 (E₀):  -56348.033099 eV

Our DFT code, spin-polarised r²SCAN, polymorph S2, seeded moments: opposed 1 (some lines and columns)
Crystal: 22 atoms, lattice volume = 612.262 Å³
Starting moments: Σ|m| = 22 μB on 22 of 22 sites
SCF iter   1: F=-56345.273990 eV  dr2=8.33e0  M=0.000 μB ∫|m|=3.180 μB
SCF iter   2: F=-56346.753248 eV  dr2=4.08e0  M=0.000 μB ∫|m|=2.599 μB
SCF iter   9: F=-56348.029337 eV  dr2=1.82e-5  M=0.000 μB ∫|m|=0.267 μB
SCF iter  17: F=-56348.033099 eV  dr2=3.52e-11  M=0.000 μB ∫|m|=0.000 μB
SCF converged after 17 iterations
Magnetization: 0.0000 μB (104.0000 up, 104.0000 down)
Absolute magnetization: 0.0000 μB (∫|ρ↑−ρ↓|, with the PAW one-centre terms)
E sigma→0 (E₀):  -56348.033099 eV

Our DFT code, spin-polarised r²SCAN, polymorph S2, seeded moments: opposed 2 (some lines and columns)
Crystal: 22 atoms, lattice volume = 612.262 Å³
Starting moments: Σ|m| = 22 μB on 22 of 22 sites
SCF iter   1: F=-56345.328879 eV  dr2=8.33e0  M=0.000 μB ∫|m|=2.807 μB
SCF iter   2: F=-56346.790523 eV  dr2=4.08e0  M=0.000 μB ∫|m|=2.293 μB
SCF iter   9: F=-56348.029967 eV  dr2=1.75e-5  M=0.000 μB ∫|m|=0.233 μB
SCF iter  17: F=-56348.033099 eV  dr2=4.02e-11  M=0.000 μB ∫|m|=0.000 μB
SCF converged after 17 iterations
Magnetization: 0.0000 μB (104.0000 up, 104.0000 down)
Absolute magnetization: 0.0000 μB (∫|ρ↑−ρ↓|, with the PAW one-centre terms)
E sigma→0 (E₀):  -56348.033099 eV

Our DFT code, spin-polarised r²SCAN, polymorph S37, seeded moments: parallel (some lines and columns)
Crystal: 11 atoms, lattice volume = 317.186 Å³
Starting moments: Σ|m| = 11 μB on 11 of 11 sites
SCF iter   1: F=-28170.915041 eV  dr2=7.88e0  M=0.000 μB ∫|m|=0.861 μB
SCF iter   2: F=-28172.532605 eV  dr2=3.97e0  M=0.000 μB ∫|m|=0.726 μB
SCF iter   9: F=-28173.995153 eV  dr2=1.47e-5  M=0.000 μB ∫|m|=0.074 μB
SCF iter  17: F=-28173.995762 eV  dr2=3.04e-11  M=0.000 μB ∫|m|=0.000 μB
SCF converged after 17 iterations
Magnetization: 0.0000 μB (52.0000 up, 52.0000 down)
Absolute magnetization: 0.0000 μB (∫|ρ↑−ρ↓|, with the PAW one-centre terms)
E sigma→0 (E₀):  -28173.995762 eV

Our DFT code, spin-polarised r²SCAN, polymorph S37, seeded moments: opposed 1 (some lines and columns)
Crystal: 11 atoms, lattice volume = 317.186 Å³
Starting moments: Σ|m| = 11 μB on 11 of 11 sites
SCF iter   1: F=-28170.677978 eV  dr2=7.89e0  M=0.000 μB ∫|m|=1.844 μB
SCF iter   2: F=-28172.387989 eV  dr2=3.97e0  M=0.000 μB ∫|m|=1.520 μB
SCF iter   9: F=-28173.993455 eV  dr2=1.48e-5  M=0.000 μB ∫|m|=0.158 μB
SCF iter  17: F=-28173.995762 eV  dr2=5.45e-11  M=0.000 μB ∫|m|=0.000 μB
SCF converged after 17 iterations
Magnetization: 0.0000 μB (52.0000 up, 52.0000 down)
Absolute magnetization: 0.0000 μB (∫|ρ↑−ρ↓|, with the PAW one-centre terms)
E sigma→0 (E₀):  -28173.995762 eV

Our DFT code, spin-polarised r²SCAN, polymorph S37, seeded moments: opposed 2 (some lines and columns)
Crystal: 11 atoms, lattice volume = 317.186 Å³
Starting moments: Σ|m| = 11 μB on 11 of 11 sites
SCF iter   1: F=-28170.675490 eV  dr2=7.94e0  M=0.000 μB ∫|m|=1.382 μB
SCF iter   2: F=-28172.429160 eV  dr2=3.96e0  M=0.000 μB ∫|m|=1.112 μB
SCF iter  10: F=-28173.995660 eV  dr2=5.84e-6  M=0.000 μB ∫|m|=0.027 μB
SCF iter  18: F=-28173.995762 eV  dr2=3.85e-12  M=0.000 μB ∫|m|=0.000 μB
SCF converged after 18 iterations
Magnetization: 0.0000 μB (52.0000 up, 52.0000 down)
Absolute magnetization: 0.0000 μB (∫|ρ↑−ρ↓|, with the PAW one-centre terms)
E sigma→0 (E₀):  -28173.995762 eV

Our DFT code, spin-polarised r²SCAN, polymorph S4, seeded moments: parallel (some lines and columns)
Crystal: 22 atoms, lattice volume = 613.017 Å³
Starting moments: Σ|m| = 22 μB on 22 of 22 sites
SCF iter   1: F=-56345.701605 eV  dr2=8.32e0  M=0.000 μB ∫|m|=1.611 μB
SCF iter   2: F=-56346.980183 eV  dr2=4.11e0  M=0.000 μB ∫|m|=1.375 μB
SCF iter   9: F=-56348.030740 eV  dr2=2.10e-5  M=0.000 μB ∫|m|=0.147 μB
SCF iter  17: F=-56348.031958 eV  dr2=6.83e-11  M=0.000 μB ∫|m|=0.000 μB
SCF converged after 17 iterations
Magnetization: 0.0000 μB (104.0000 up, 104.0000 down)
Absolute magnetization: 0.0000 μB (∫|ρ↑−ρ↓|, with the PAW one-centre terms)
E sigma→0 (E₀):  -56348.031958 eV

Our DFT code, spin-polarised r²SCAN, polymorph S4, seeded moments: opposed 1 (some lines and columns)
Crystal: 22 atoms, lattice volume = 613.017 Å³
Starting moments: Σ|m| = 22 μB on 22 of 22 sites
SCF iter   1: F=-56345.283032 eV  dr2=8.34e0  M=0.000 μB ∫|m|=3.220 μB
SCF iter   2: F=-56346.754283 eV  dr2=4.09e0  M=0.000 μB ∫|m|=2.662 μB
SCF iter   9: F=-56348.027826 eV  dr2=1.75e-5  M=0.000 μB ∫|m|=0.287 μB
SCF iter  17: F=-56348.031958 eV  dr2=5.08e-11  M=0.000 μB ∫|m|=0.000 μB
SCF converged after 17 iterations
Magnetization: 0.0000 μB (104.0000 up, 104.0000 down)
Absolute magnetization: 0.0000 μB (∫|ρ↑−ρ↓|, with the PAW one-centre terms)
E sigma→0 (E₀):  -56348.031958 eV

Our DFT code, spin-polarised r²SCAN, polymorph S4, seeded moments: opposed 2 (some lines and columns)
Crystal: 22 atoms, lattice volume = 613.017 Å³
Starting moments: Σ|m| = 22 μB on 22 of 22 sites
SCF iter   1: F=-56345.347690 eV  dr2=8.34e0  M=0.000 μB ∫|m|=2.621 μB
SCF iter   2: F=-56346.800977 eV  dr2=4.09e0  M=0.000 μB ∫|m|=2.117 μB
SCF iter   9: F=-56348.029200 eV  dr2=1.68e-5  M=0.000 μB ∫|m|=0.208 μB
SCF iter  17: F=-56348.031958 eV  dr2=5.73e-11  M=0.000 μB ∫|m|=0.000 μB
SCF converged after 17 iterations
Magnetization: 0.0000 μB (104.0000 up, 104.0000 down)
Absolute magnetization: 0.0001 μB (∫|ρ↑−ρ↓|, with the PAW one-centre terms)
E sigma→0 (E₀):  -56348.031958 eV

Our DFT code, spin-polarised r²SCAN, polymorph S42, seeded moments: parallel (some lines and columns)
Crystal: 22 atoms, lattice volume = 630.509 Å³
Starting moments: Σ|m| = 22 μB on 22 of 22 sites
SCF iter   1: F=-56342.590211 eV  dr2=1.40e1  M=0.000 μB ∫|m|=1.696 μB
SCF iter   2: F=-56345.348572 eV  dr2=7.07e0  M=0.000 μB ∫|m|=1.429 μB
SCF iter   9: F=-56347.902807 eV  dr2=2.25e-5  M=0.000 μB ∫|m|=0.144 μB
SCF iter  17: F=-56347.903996 eV  dr2=6.05e-11  M=0.000 μB ∫|m|=0.000 μB
SCF converged after 17 iterations
Magnetization: 0.0000 μB (104.0000 up, 104.0000 down)
Absolute magnetization: 0.0000 μB (∫|ρ↑−ρ↓|, with the PAW one-centre terms)
E sigma→0 (E₀):  -56347.903996 eV

Our DFT code, spin-polarised r²SCAN, polymorph S42, seeded moments: opposed 1 (some lines and columns)
Crystal: 22 atoms, lattice volume = 630.509 Å³
Starting moments: Σ|m| = 22 μB on 22 of 22 sites
SCF iter   1: F=-56342.122945 eV  dr2=1.41e1  M=0.000 μB ∫|m|=3.278 μB
SCF iter   2: F=-56345.131684 eV  dr2=7.03e0  M=0.000 μB ∫|m|=2.697 μB
SCF iter  10: F=-56347.903870 eV  dr2=1.50e-5  M=0.000 μB ∫|m|=0.039 μB
SCF iter  18: F=-56347.903996 eV  dr2=1.28e-11  M=0.000 μB ∫|m|=0.000 μB
SCF converged after 18 iterations
Magnetization: 0.0000 μB (104.0000 up, 104.0000 down)
Absolute magnetization: 0.0000 μB (∫|ρ↑−ρ↓|, with the PAW one-centre terms)
E sigma→0 (E₀):  -56347.903996 eV

Our DFT code, spin-polarised r²SCAN, polymorph S42, seeded moments: opposed 2 (some lines and columns)
Crystal: 22 atoms, lattice volume = 630.509 Å³
Starting moments: Σ|m| = 22 μB on 22 of 22 sites
SCF iter   1: F=-56342.167149 eV  dr2=1.41e1  M=0.000 μB ∫|m|=2.747 μB
SCF iter   2: F=-56345.180051 eV  dr2=7.03e0  M=0.000 μB ∫|m|=2.246 μB
SCF iter  10: F=-56347.903851 eV  dr2=1.39e-5  M=0.000 μB ∫|m|=0.043 μB
SCF iter  18: F=-56347.903996 eV  dr2=9.41e-12  M=0.000 μB ∫|m|=0.000 μB
SCF converged after 18 iterations
Magnetization: 0.0000 μB (104.0000 up, 104.0000 down)
Absolute magnetization: 0.0000 μB (∫|ρ↑−ρ↓|, with the PAW one-centre terms)
E sigma→0 (E₀):  -56347.903996 eV

Our DFT code, spin-polarised r²SCAN, polymorph S43, seeded moments: parallel (some lines and columns)
Crystal: 44 atoms, lattice volume = 1274.837 Å³
Starting moments: Σ|m| = 44 μB on 44 of 44 sites
SCF iter   1: F=-112684.012143 eV  dr2=3.08e1  M=0.000 μB ∫|m|=3.434 μB
SCF iter   2: F=-112690.290884 eV  dr2=1.55e1  M=0.000 μB ∫|m|=2.892 μB
SCF iter   9: F=-112695.943192 eV  dr2=6.36e-5  M=0.000 μB ∫|m|=0.294 μB
SCF iter  17: F=-112695.945618 eV  dr2=1.16e-10  M=0.000 μB ∫|m|=0.000 μB
SCF converged after 17 iterations
Magnetization: 0.0000 μB (208.0000 up, 208.0000 down)
Absolute magnetization: 0.0001 μB (∫|ρ↑−ρ↓|, with the PAW one-centre terms)
E sigma→0 (E₀):  -112695.945618 eV

Our DFT code, spin-polarised r²SCAN, polymorph S43, seeded moments: opposed 1 (some lines and columns)
Crystal: 44 atoms, lattice volume = 1274.837 Å³
Starting moments: Σ|m| = 44 μB on 44 of 44 sites
SCF iter   1: F=-112683.043391 eV  dr2=3.10e1  M=0.000 μB ∫|m|=6.240 μB
SCF iter   2: F=-112689.917830 eV  dr2=1.53e1  M=0.000 μB ∫|m|=5.088 μB
SCF iter  10: F=-112695.945090 eV  dr2=3.54e-5  M=0.000 μB ∫|m|=0.131 μB
SCF iter  18: F=-112695.945618 eV  dr2=1.92e-11  M=0.000 μB ∫|m|=0.000 μB
SCF converged after 18 iterations
Magnetization: 0.0000 μB (208.0000 up, 208.0000 down)
Absolute magnetization: 0.0001 μB (∫|ρ↑−ρ↓|, with the PAW one-centre terms)
E sigma→0 (E₀):  -112695.945618 eV

Our DFT code, spin-polarised r²SCAN, polymorph S43, seeded moments: opposed 2 (some lines and columns)
Crystal: 44 atoms, lattice volume = 1274.837 Å³
Starting moments: Σ|m| = 44 μB on 44 of 44 sites
SCF iter   1: F=-112683.088344 eV  dr2=3.10e1  M=0.000 μB ∫|m|=5.524 μB
SCF iter   2: F=-112690.002757 eV  dr2=1.53e1  M=0.000 μB ∫|m|=4.509 μB
SCF iter  10: F=-112695.945152 eV  dr2=2.37e-5  M=0.000 μB ∫|m|=0.121 μB
SCF iter  18: F=-112695.945618 eV  dr2=1.46e-11  M=0.000 μB ∫|m|=0.000 μB
SCF converged after 18 iterations
Magnetization: 0.0000 μB (208.0000 up, 208.0000 down)
Absolute magnetization: 0.0000 μB (∫|ρ↑−ρ↓|, with the PAW one-centre terms)
E sigma→0 (E₀):  -112695.945618 eV

Our DFT code, spin-polarised r²SCAN, polymorph S5, seeded moments: parallel (some lines and columns)
Crystal: 22 atoms, lattice volume = 611.127 Å³
Starting moments: Σ|m| = 22 μB on 22 of 22 sites
SCF iter   1: F=-56345.705503 eV  dr2=8.30e0  M=0.000 μB ∫|m|=1.613 μB
SCF iter   2: F=-56346.973060 eV  dr2=4.10e0  M=0.000 μB ∫|m|=1.376 μB
SCF iter   9: F=-56348.017188 eV  dr2=2.21e-5  M=0.000 μB ∫|m|=0.147 μB
SCF iter  17: F=-56348.018408 eV  dr2=6.78e-11  M=0.000 μB ∫|m|=0.000 μB
SCF converged after 17 iterations
Magnetization: 0.0000 μB (104.0000 up, 104.0000 down)
Absolute magnetization: 0.0000 μB (∫|ρ↑−ρ↓|, with the PAW one-centre terms)
E sigma→0 (E₀):  -56348.018408 eV

Our DFT code, spin-polarised r²SCAN, polymorph S5, seeded moments: opposed 1 (some lines and columns)
Crystal: 22 atoms, lattice volume = 611.127 Å³
Starting moments: Σ|m| = 22 μB on 22 of 22 sites
SCF iter   1: F=-56345.288059 eV  dr2=8.32e0  M=0.000 μB ∫|m|=3.219 μB
SCF iter   2: F=-56346.746799 eV  dr2=4.08e0  M=0.000 μB ∫|m|=2.662 μB
SCF iter   9: F=-56348.014288 eV  dr2=1.73e-5  M=0.000 μB ∫|m|=0.286 μB
SCF iter  17: F=-56348.018408 eV  dr2=3.63e-11  M=0.000 μB ∫|m|=0.000 μB
SCF converged after 17 iterations
Magnetization: 0.0000 μB (104.0000 up, 104.0000 down)
Absolute magnetization: 0.0000 μB (∫|ρ↑−ρ↓|, with the PAW one-centre terms)
E sigma→0 (E₀):  -56348.018408 eV

Our DFT code, spin-polarised r²SCAN, polymorph S5, seeded moments: opposed 2 (some lines and columns)
Crystal: 22 atoms, lattice volume = 611.127 Å³
Starting moments: Σ|m| = 22 μB on 22 of 22 sites
SCF iter   1: F=-56345.329524 eV  dr2=8.32e0  M=0.000 μB ∫|m|=2.749 μB
SCF iter   2: F=-56346.779286 eV  dr2=4.08e0  M=0.000 μB ∫|m|=2.257 μB
SCF iter   9: F=-56348.015270 eV  dr2=1.83e-5  M=0.000 μB ∫|m|=0.234 μB
SCF iter  17: F=-56348.018408 eV  dr2=4.33e-11  M=0.000 μB ∫|m|=0.000 μB
SCF converged after 17 iterations
Magnetization: 0.0000 μB (104.0000 up, 104.0000 down)
Absolute magnetization: 0.0000 μB (∫|ρ↑−ρ↓|, with the PAW one-centre terms)
E sigma→0 (E₀):  -56348.018408 eV

Our DFT code, spin-polarised r²SCAN, polymorph S8, seeded moments: parallel (some lines and columns)
Crystal: 44 atoms, lattice volume = 1233.552 Å³
Starting moments: Σ|m| = 44 μB on 44 of 44 sites
SCF iter   1: F=-112691.396198 eV  dr2=1.66e1  M=0.000 μB ∫|m|=3.216 μB
SCF iter   2: F=-112693.938841 eV  dr2=8.20e0  M=0.000 μB ∫|m|=2.751 μB
SCF iter   9: F=-112696.028482 eV  dr2=3.28e-5  M=0.000 μB ∫|m|=0.294 μB
SCF iter  17: F=-112696.030924 eV  dr2=1.09e-10  M=0.000 μB ∫|m|=0.000 μB
SCF converged after 17 iterations
Magnetization: 0.0000 μB (208.0000 up, 208.0000 down)
Absolute magnetization: 0.0001 μB (∫|ρ↑−ρ↓|, with the PAW one-centre terms)
E sigma→0 (E₀):  -112696.030924 eV

Our DFT code, spin-polarised r²SCAN, polymorph S8, seeded moments: opposed 1 (some lines and columns)
Crystal: 44 atoms, lattice volume = 1233.552 Å³
Starting moments: Σ|m| = 44 μB on 44 of 44 sites
SCF iter   1: F=-112690.560733 eV  dr2=1.67e1  M=0.000 μB ∫|m|=6.205 μB
SCF iter   2: F=-112693.502051 eV  dr2=8.15e0  M=0.000 μB ∫|m|=5.068 μB
SCF iter  10: F=-112696.030744 eV  dr2=2.49e-5  M=0.000 μB ∫|m|=0.068 μB
SCF iter  18: F=-112696.030924 eV  dr2=8.56e-12  M=0.000 μB ∫|m|=0.000 μB
SCF converged after 18 iterations
Magnetization: 0.0000 μB (208.0000 up, 208.0000 down)
Absolute magnetization: 0.0001 μB (∫|ρ↑−ρ↓|, with the PAW one-centre terms)
E sigma→0 (E₀):  -112696.030924 eV

Our DFT code, spin-polarised r²SCAN, polymorph S8, seeded moments: opposed 2 (some lines and columns)
Crystal: 44 atoms, lattice volume = 1233.552 Å³
Starting moments: Σ|m| = 44 μB on 44 of 44 sites
SCF iter   1: F=-112690.687088 eV  dr2=1.66e1  M=0.000 μB ∫|m|=5.324 μB
SCF iter   2: F=-112693.581179 eV  dr2=8.15e0  M=0.000 μB ∫|m|=4.326 μB
SCF iter  10: F=-112696.030693 eV  dr2=2.99e-5  M=0.000 μB ∫|m|=0.076 μB
SCF iter  18: F=-112696.030924 eV  dr2=7.03e-12  M=0.000 μB ∫|m|=0.000 μB
SCF converged after 18 iterations
Magnetization: 0.0000 μB (208.0000 up, 208.0000 down)
Absolute magnetization: 0.0001 μB (∫|ρ↑−ρ↓|, with the PAW one-centre terms)
E sigma→0 (E₀):  -112696.030924 eV

Our DFT code, spin-polarised r²SCAN, polymorph S9 (state S13), seeded moments: parallel (some lines and columns)
Crystal: 44 atoms, lattice volume = 1236.794 Å³
Starting moments: Σ|m| = 44 μB on 44 of 44 sites
SCF iter   1: F=-112691.412803 eV  dr2=1.66e1  M=0.000 μB ∫|m|=3.217 μB
SCF iter   2: F=-112693.933848 eV  dr2=8.19e0  M=0.000 μB ∫|m|=2.749 μB
SCF iter   9: F=-112696.022505 eV  dr2=3.20e-5  M=0.000 μB ∫|m|=0.295 μB
SCF iter  17: F=-112696.024947 eV  dr2=1.31e-10  M=0.000 μB ∫|m|=0.000 μB
SCF converged after 17 iterations
Magnetization: 0.0000 μB (208.0000 up, 208.0000 down)
Absolute magnetization: 0.0001 μB (∫|ρ↑−ρ↓|, with the PAW one-centre terms)
E sigma→0 (E₀):  -112696.024947 eV

Our DFT code, spin-polarised r²SCAN, polymorph S9 (state S13), seeded moments: opposed 1 (some lines and columns)
Crystal: 44 atoms, lattice volume = 1236.794 Å³
Starting moments: Σ|m| = 44 μB on 44 of 44 sites
SCF iter   1: F=-112690.554036 eV  dr2=1.66e1  M=0.000 μB ∫|m|=6.202 μB
SCF iter   2: F=-112693.500208 eV  dr2=8.13e0  M=0.000 μB ∫|m|=5.069 μB
SCF iter  10: F=-112696.024774 eV  dr2=2.88e-5  M=0.000 μB ∫|m|=0.065 μB
SCF iter  18: F=-112696.024947 eV  dr2=1.67e-11  M=0.000 μB ∫|m|=0.000 μB
SCF converged after 18 iterations
Magnetization: 0.0000 μB (208.0000 up, 208.0000 down)
Absolute magnetization: 0.0001 μB (∫|ρ↑−ρ↓|, with the PAW one-centre terms)
E sigma→0 (E₀):  -112696.024947 eV

Our DFT code, spin-polarised r²SCAN, polymorph S9 (state S13), seeded moments: opposed 2 (some lines and columns)
Crystal: 44 atoms, lattice volume = 1236.794 Å³
Starting moments: Σ|m| = 44 μB on 44 of 44 sites
SCF iter   1: F=-112690.679727 eV  dr2=1.66e1  M=0.000 μB ∫|m|=5.324 μB
SCF iter   2: F=-112693.574679 eV  dr2=8.14e0  M=0.000 μB ∫|m|=4.346 μB
SCF iter   9: F=-112696.019199 eV  dr2=4.29e-5  M=0.000 μB ∫|m|=0.435 μB
SCF iter  17: F=-112696.024947 eV  dr2=1.67e-10  M=0.000 μB ∫|m|=0.000 μB
SCF converged after 17 iterations
Magnetization: 0.0000 μB (208.0000 up, 208.0000 down)
Absolute magnetization: 0.0001 μB (∫|ρ↑−ρ↓|, with the PAW one-centre terms)
E sigma→0 (E₀):  -112696.024947 eV
